# Local structure and the atoms' vibrations: Sr3V5F26, polymorph S42

The nominal charges in Sr3V5F26 are Sr +2, V +4 and F -1.

Local structure and the atoms' vibrations of polymorph S42: near contacts, from the learned potential's harmonic phonons
| Pair | Contacts in the primitive cell | Mean length (Å) | Static variance (Å²) | Thermal σ² at 20 K (Å²) | At 300 K | Range of lengths (Å) | Range of σ² at 300 K |
| --- | --- | --- | --- | --- | --- | --- | --- |
| V–F | 30 | 1.844 | 0.0062 | 0.0022 | 0.0028 | 1.716 to 1.989 | 0.0018 to 0.0048 |
| Sr–F from 2.40 Å | 23 | 2.523 | 0.0082 | 0.0045 | 0.0130 | 2.396 to 2.785 | 0.0069 to 0.0389 |
| Sr–F from 3.04 Å | 1 | 3.045 | 0.0000 | 0.0105 | 0.0638 | 3.045 to 3.045 | 0.0638 to 0.0638 |

The atoms' vibrations in S42, where β is the reduced partition function ratio for a nominal isotope one unit heavier than the element's mean mass
| Element | Kinetic energy at 300 K (meV) | Mean force constant (N/m) | 1000 ln β per mass unit at 300 K | At 600 K |
| --- | --- | --- | --- | --- |
| F | 47.79 | 151 | 17.43 | 4.70 |
| V | 51.78 | 596 | 9.68 | 2.65 |
| Sr | 40.26 | 105 | 0.65 | 0.16 |

Limits and warnings
The motion is harmonic, so the peaks are symmetric. These values have no error bar of their own.
For these phonons DFT's structure of S42 was relaxed afresh in the learned potential, which changed it by 3.5% in volume and up to 0.86 Å in an atom's place. The phonons are those of the result, which can differ from the search's structure too.
The potential has no spins, so magnetic order, its heat capacity and its coupling to the lattice are left out.
In S42 50% of the rms force at 600 K isn't harmonic, so its values at that temperature and above are rough.
For F in S42 40% of the rms force isn't harmonic at 300 K, so that element's motion is rough from there.
No separate long-range electric term is added to the phonons, so the splitting of longitudinal from transverse optical modes is missing at Γ and rough near it.

Wall time and hardware
The phonons, the pair distributions and the neutron spectra together, in the learned potential, for S42 (34 atoms in the cell): 54 s on one H100 and 20 CPU cores, both shared with up to five other calculations.


Relaxed in the learned potential, S42 has the same structure as S33 and S4, with no atom over 0.01 Å from its counterpart. So
  these values are that one structure's, and can't tell those polymorphs apart.